# The study of a defect in HSE06 for F1-3: KTlV6Ag2Au2O18

Its self-consistent runs, the preliminary ones and those for corrections included. Energies and band edges depend on the cutoff and k-points, and different programs and functionals share no zero. A gap that is reported also takes in k-points off these meshes
| Program | Functional | Cutoff (eV) | Cell | Å³/atom | k-points | Energy (eV) | Band edges on its mesh (eV) | Pressure (GPa) | Largest force (eV/Å) |
| --- | --- | --- | --- | --- | --- | --- | --- | --- | --- |
| Our DFT code | r2scan+rvv10 | 500 | K2Tl2Ag4Au4V12O36 | 13.464 | 8 | −164522.89134 | 7.8629 9.4835 | −0.142 | 0.0741 |
| Our DFT code | r2scan+rvv10 | 500 | K2Tl2Ag4Au4V12O36 | 13.457 | 8 | −164522.89297 | 7.8683 9.4950 | 0.001 | 0.0038 |
| Our DFT code | r2scan+rvv10 | 500 | K2Tl2Ag4Au4V12O36 | 13.457 | 31 | −164522.89308 | 7.8684 9.5127 | 0.001 | 0.0037 |
| Our DFT code | r2scan (the frozen core as stored) | 500 | K2Tl2Ag4Au4V12O36 | 13.457 | 8 | −164569.80615 | 7.8856 9.5120 | 1.292 | 0.0645 |
| Our DFT code | r2scan (the frozen core as stored) | 500 | K2Tl2Ag4Au4V12O36 | 13.457 | 31 | −164569.80626 | 7.8857 9.5297 | 1.292 | 0.0645 |
| Our DFT code | r2scan (the frozen core as stored) | 500 | K2Tl2Ag4Au4V12O36 | 13.457 | 31 | −164569.80626 | 7.8857 9.5297 |  |  |
| Our DFT code | hse06 (the frozen core as stored) | 500 | K2Tl2Ag4Au4V12O36 | 13.457 | 6 | −164324.85731 | 7.4128 9.9858 |  |  |
| Our DFT code | r2scan (the frozen core as stored) | 500 | K2Tl2Ag4Au4V12O36 | 13.457 | 19 | −164569.80623 | 7.8857 9.5236 | 1.292 | 0.0645 |
| VASP | r2scan | 420 | K2Tl2Ag4Au4V12O36 | 13.457 | 19 | −906.51106 |  | 0.956 | 0.8942 |
| VASP | r2scan+rvv10 | 420 | K2Tl2Ag4Au4V12O36 | 13.457 | 19 | −892.42979 |  | −0.281 | 0.9484 |
| Our DFT code | r2scan | 500 | K2Tl2Ag4Au4V12O36 | 13.457 | 8 | −164569.79673 | 7.8872 9.5147 | 1.331 | 0.0576 |
| Our DFT code | r2scan | 500 | K2Tl2Ag4Au4V12O36 | 13.457 | 31 | −164569.79683 | 7.8872 9.5324 | 1.331 | 0.0576 |
| Our DFT code | r2scan | 500 | K2Tl2Ag4Au4V12O36 | 13.457 | 8 | −164569.79673 | 7.8872 9.5147 |  |  |
| Our DFT code | r2scan | 500 | K2Tl2Ag4Au4V12O36 | 13.457 | 19 | −164569.79681 | 7.8872 9.5263 |  |  |

Its other runs
| Program | Run | Functional | Cutoff or basis | Atoms | k-mesh | Charge | Energy (eV) | Levels round the gap (eV) |
| --- | --- | --- | --- | --- | --- | --- | --- | --- |
| VASP | supercell | pbesol | 300 eV | 120 | one point |  | −889.17713 | 2.444 2.477 3.872 3.905 |
| VASP | supercell | pbesol | 300 eV | 119 | one point | -1 | −882.81771 | 2.293 2.391 3.721 3.745 |
| VASP | supercell | pbesol | 300 eV | 119 | one point | -1 | −882.61494 | 2.278 2.320 3.728 3.753 |
| VASP | supercell | pbesol | 300 eV | 119 | one point | -1 | −882.54483 | 2.281 2.313 3.738 3.757 |
| VASP | supercell | pbesol | 300 eV | 119 | one point | +1 | −888.18358 | 2.099 2.363 2.860 3.576 |
| VASP | supercell | pbesol | 300 eV | 119 | one point | +1 | −888.18910 | 2.099 2.345 2.872 3.580 |
| VASP | supercell | pbesol | 300 eV | 119 | one point | +1 | −885.53829 | 2.337 2.479 3.382 3.734 |
| VASP | supercell | pbesol | 300 eV | 119 | one point |  | −885.44536 | 2.346 2.587 3.656 3.714; 2.086 2.350 2.888 3.693 |
| VASP | supercell | pbesol | 300 eV | 119 | one point |  | −885.44844 | 2.331 2.591 3.659 3.714; 2.083 2.334 2.893 3.696 |
| VASP | supercell | pbesol | 300 eV | 119 | one point |  | −885.44584 | 2.339 2.592 3.661 3.717; 2.086 2.342 2.893 3.697 |
| VASP | supercell | r2scan+rvv10 | 420 eV | 120 | one point |  | −1785.08906 | 2.167 2.194 3.796 3.837 |
| VASP | supercell | r2scan+rvv10 | 420 eV | 119 | one point | -1 | −1760.79210 | 2.008 2.124 3.643 3.674 |
| VASP | supercell | r2scan+rvv10 | 420 eV | 119 | one point | +1 | −1765.56457 | 1.800 2.059 2.671 3.458 |
| VASP | supercell | r2scan+rvv10 | 420 eV | 119 | one point |  | −1763.15793 | 2.047 2.145 3.566 3.590; 1.780 2.054 2.777 3.620 |
| VASP | supercell distorted for a carrier | pbesol | 300 eV | 119 | one point | -1 | −882.44769 | 2.305 3.204 3.747 3.775 |
| VASP | supercell distorted for a carrier | pbesol | 300 eV | 119 | one point | -1 | −882.44303 | 2.303 3.207 3.748 3.776 |
| VASP | supercell distorted for a carrier | pbesol | 300 eV | 119 | one point | -1 | −882.44484 | 2.304 3.205 3.747 3.776 |
| VASP | supercell distorted for a carrier | pbesol | 300 eV | 119 | one point | -1 | −882.41841 | 2.306 3.229 3.751 3.779 |
| VASP | supercell distorted for a carrier | r2scan+rvv10 | 420 eV | 119 | one point | -1 | −1760.33766 | 1.996 3.011 3.660 3.706 |
| VASP | supercell | pbesol | 300 eV | 119 | one point | -1 | −882.81397 | 2.300 2.414 3.722 3.743 |
| VASP | supercell | pbesol | 300 eV | 120 | one point |  | −889.17442 | 2.448 2.487 3.872 3.906 |
| VASP | supercell | hse06 | 420 eV | 119 | one point | +1 | −1043.34322 | 1.416 1.617 2.987 3.785 |
| VASP | supercell | hse06 | 420 eV | 120 | one point |  | −1044.43253 | 1.707 1.736 4.191 4.228 |
| VASP | supercell | hse06 | 420 eV | 119 | one point |  | −1040.94791 | 1.584 1.637 3.912 3.942; 1.389 1.601 3.228 3.974 |
| VASP | supercell | hse06 | 420 eV | 119 | one point | -1 | −1038.62203 | 1.545 1.690 4.029 4.059 |
| VASP | supercell | hse06 | 420 eV | 119 | one point |  | −1040.99779 | 1.435 1.597 3.928 3.963; 1.391 1.595 3.066 3.977 |
